# Ordering by a cluster expansion and Monte Carlo: Ba3Sr2PbSe6O18

DFT here is VASP in r²SCAN+rVV10.

## The cells

The lattice of Ba3Sr2PbSe6O18 (F1), in its primitive cell (Å, degrees and fractional coordinates), with the shared sites' fillings Sr 0.333, Ba 0.5, Pb 0.167
P2_1/m; a 4.554, b 5.542, c 6.671, α 90.0, β 107.1, γ 90.0
O 0.181 0.514 0.326
O 0.819 0.486 0.674
O 0.687 0.750 0.116
O 0.313 0.250 0.884
O 0.819 0.014 0.674
O 0.181 0.986 0.326
Se 0.929 0.250 0.840
Se 0.071 0.750 0.160
Sr/Ba/Pb 0.654 0.250 0.297
Sr/Ba/Pb 0.346 0.750 0.703

The last line of VASP's OSZICAR on the fine mesh, in eV for the primitive cell
F1-1, 60 atoms: 1 F= -.84833316E+03 E0= -.84833316E+03  d E =-.439885E-26
O2, 30 atoms: 1 F= -.42413289E+03 E0= -.42413289E+03  d E =-.254123-136
O4, 30 atoms: 1 F= -.42413019E+03 E0= -.42413019E+03  d E =-.908036E-16
F1-24, 60 atoms: 1 F= -.84822086E+03 E0= -.84822086E+03  d E =-.214024E-20
O6, 30 atoms: 1 F= -.42410793E+03 E0= -.42410793E+03  d E =-.101210E-24
O7, 30 atoms: 1 F= -.42410758E+03 E0= -.42410758E+03  d E =-.875588-124
O9, 30 atoms: 1 F= -.42410093E+03 E0= -.42410093E+03  d E =-.261114E-27
O10, 30 atoms: 1 F= -.42410057E+03 E0= -.42410057E+03  d E =-.202158-131
O11, 30 atoms: 1 F= -.42409978E+03 E0= -.42409978E+03  d E =-.513549-135
O12, 30 atoms: 1 F= -.42409652E+03 E0= -.42409652E+03  d E =-.338095E-12
O13, 30 atoms: 1 F= -.42409471E+03 E0= -.42409471E+03  d E =-.324542-106
O14, 30 atoms: 1 F= -.42409437E+03 E0= -.42409437E+03  d E =-.133690-141
F1-SQS, 60 atoms: 1 F= -.84818257E+03 E0= -.84818257E+03  d E =-.732343E-19
O16, 30 atoms: 1 F= -.42409090E+03 E0= -.42409090E+03  d E =-.896682-113
F1-209, 60 atoms: 1 F= -.84816256E+03 E0= -.84816256E+03  d E =-.553102E-32
O19, 30 atoms: 1 F= -.42407285E+03 E0= -.42407285E+03  d E =-.284201E-88
O20, 30 atoms: 1 F= -.42407202E+03 E0= -.42407202E+03  d E =-.450393-143
O24, 30 atoms: 1 F= -.42405253E+03 E0= -.42405253E+03  d E =-.191316E-14

Orderings in DFT, in meV per atom from the lowest. Those without an earlier name are named O with their rank
| Ordering | Atoms | Space group | Volume (Å³/atom) | Gap in r²SCAN+rVV10 (eV) | DFT | Predicted with it left out |
| --- | --- | --- | --- | --- | --- | --- |
| F1-1 | 60 | P1 | 16.17 | 4.163 | 0.00 | −0.08 |
| O2 | 30 | P1 | 16.20 | 4.200 | 1.12 | 1.28 |
| S18 | 60 | P-1 | 16.18 | 4.137 | 1.20 | 1.67 |
| O4 | 30 | P1 | 16.20 | 4.199 | 1.21 | 1.29 |
| F1-24 | 60 | P1 | 16.19 | 4.191 | 1.87 | 1.98 |
| O6 | 30 | P1 | 16.17 | 4.095 | 1.96 | 1.66 |
| O7 | 30 | P1 | 16.21 | 4.186 | 1.97 | 1.94 |
| O8 | 60 | P1 | 16.18 | 4.101 | 2.10 | 2.13 |
| O9 | 30 | P1 | 16.18 | 4.189 | 2.19 | 2.10 |
| O10 | 30 | P1 | 16.19 | 4.205 | 2.20 | 2.37 |
| O11 | 30 | P1 | 16.19 | 4.139 | 2.23 | 2.28 |
| O12 | 30 | P1 | 16.21 | 4.209 | 2.34 | 2.44 |
| O13 | 30 | P1 | 16.16 | 4.079 | 2.40 | 2.22 |
| O14 | 30 | P1 | 16.17 | 4.090 | 2.41 | 2.40 |
| F1-SQS | 60 | P1 | 16.20 | 4.183 | 2.51 | 2.63 |
| O16 | 30 | P1 | 16.18 | 4.190 | 2.52 | 2.16 |
| F1-209 | 60 | P1 | 16.19 | 4.148 | 2.84 | 2.65 |
| O18 | 60 | P1 | 16.19 | 4.194 | 3.07 | 3.40 |
| O19 | 30 | P1 | 16.15 | 4.077 | 3.12 | 3.12 |
| O20 | 30 | P1 | 16.17 | 4.204 | 3.15 | 2.94 |
| O21 | 60 | P1 | 16.20 | 4.105 | 3.28 | 3.27 |
| O22 | 60 | P1 | 16.19 | 4.104 | 3.66 | 3.44 |
| O23 | 60 | P1 | 16.20 | 4.194 | 3.71 | 3.38 |
| O24 | 30 | P1 | 16.18 | 4.042 | 3.80 | 4.18 |
| O25 | 60 | P1 | 16.18 | 4.157 | 4.05 | 4.05 |

## The lowest new orderings as DFT relaxed them

O2: a 5.558, b 6.671, c 13.380, α 101.6, β 90.1, γ 90.2
O 0.492 0.266 0.932
O 0.517 0.405 0.735
O 0.219 0.874 0.782
O 0.713 0.791 0.889
O 0.988 0.403 0.738
O 0.020 0.264 0.940
Se 0.756 0.533 0.697
Se 0.261 0.138 0.976
Sr 0.762 0.085 0.786
Sr 0.261 0.580 0.887
O 0.487 0.935 0.626
O 0.513 0.068 0.393
O 0.250 0.561 0.434
O 0.758 0.437 0.569
O 0.986 0.068 0.394
O 0.011 0.939 0.615
Se 0.751 0.196 0.356
Se 0.241 0.803 0.654
Ba 0.747 0.739 0.451
Ba 0.252 0.262 0.558
O 0.487 0.589 0.267
O 0.520 0.713 0.057
O 0.284 0.235 0.104
O 0.751 0.107 0.227
O 0.991 0.733 0.044
O 0.008 0.595 0.269
Se 0.742 0.861 0.018
Se 0.245 0.465 0.306
Pb 0.729 0.414 0.113
Ba 0.247 0.925 0.215
Energy 1.12 meV per atom.

O4: a 6.674, b 7.203, c 10.677, α 81.9, β 75.6, γ 79.1
O 0.328 0.278 0.758
O 0.665 0.054 0.575
O 0.092 0.260 0.539
O 0.901 0.042 0.813
O 0.665 0.725 0.714
O 0.331 0.600 0.606
Se 0.835 0.855 0.608
Se 0.162 0.477 0.721
Sr 0.298 0.945 0.698
Sr 0.694 0.384 0.636
O 0.317 0.949 0.444
O 0.659 0.724 0.239
O 0.126 0.951 0.183
O 0.884 0.743 0.471
O 0.675 0.414 0.398
O 0.312 0.274 0.293
Se 0.837 0.534 0.277
Se 0.147 0.146 0.403
Pb 0.302 0.634 0.370
Ba 0.703 0.063 0.306
O 0.327 0.619 0.105
O 0.685 0.374 0.883
O 0.130 0.600 0.851
O 0.871 0.403 0.150
O 0.677 0.072 0.053
O 0.323 0.927 0.937
Se 0.849 0.184 0.935
Se 0.160 0.812 0.060
Ba 0.292 0.282 0.031
Ba 0.709 0.716 0.968
Energy 1.21 meV per atom.

O6: a 5.545, b 6.672, c 13.378, α 101.4, β 90.0, γ 90.0
O 0.489 0.254 0.933
O 0.514 0.386 0.719
O 0.248 0.896 0.771
O 0.749 0.787 0.892
O 0.986 0.386 0.720
O 0.010 0.254 0.933
Se 0.750 0.522 0.686
Se 0.250 0.130 0.973
Sr 0.750 0.077 0.779
Ba 0.250 0.589 0.883
O 0.488 0.936 0.607
O 0.513 0.073 0.404
O 0.251 0.544 0.448
O 0.752 0.446 0.557
O 0.986 0.073 0.404
O 0.011 0.937 0.606
Se 0.749 0.201 0.364
Se 0.249 0.805 0.643
Pb 0.749 0.757 0.455
Sr 0.249 0.252 0.554
O 0.487 0.602 0.283
O 0.513 0.736 0.058
O 0.250 0.229 0.101
O 0.749 0.104 0.236
O 0.986 0.736 0.058
O 0.012 0.602 0.283
Se 0.749 0.867 0.021
Se 0.250 0.470 0.319
Ba 0.750 0.406 0.116
Ba 0.250 0.929 0.224
Energy 1.96 meV per atom.

O7: a 6.679, b 7.206, c 10.669, α 82.0, β 75.6, γ 79.1
O 0.314 0.291 0.773
O 0.659 0.057 0.570
O 0.123 0.284 0.516
O 0.900 0.078 0.801
O 0.667 0.750 0.732
O 0.313 0.619 0.625
Se 0.832 0.866 0.612
Se 0.146 0.488 0.733
Sr 0.298 0.961 0.700
Ba 0.701 0.396 0.640
O 0.324 0.953 0.444
O 0.679 0.709 0.219
O 0.131 0.920 0.190
O 0.868 0.734 0.484
O 0.675 0.405 0.388
O 0.327 0.257 0.272
Se 0.844 0.519 0.269
Se 0.160 0.144 0.394
Ba 0.290 0.615 0.366
Ba 0.711 0.048 0.301
O 0.332 0.603 0.093
O 0.672 0.385 0.907
O 0.088 0.610 0.866
O 0.892 0.378 0.146
O 0.676 0.055 0.044
O 0.327 0.923 0.941
Se 0.846 0.187 0.940
Se 0.161 0.803 0.057
Pb 0.306 0.282 0.033
Sr 0.692 0.715 0.971
Energy 1.97 meV per atom.

O9: a 6.890, b 7.207, c 10.670, α 81.9, β 71.0, γ 76.3
O 0.679 0.368 0.877
O 0.338 0.295 0.773
O 0.876 0.973 0.727
O 0.124 0.687 0.944
O 0.329 0.600 0.610
O 0.676 0.063 0.048
Se 0.164 0.465 0.716
Se 0.842 0.200 0.946
Sr 0.706 0.378 0.628
Ba 0.292 0.296 0.040
O 0.679 0.041 0.547
O 0.328 0.953 0.440
O 0.901 0.619 0.404
O 0.107 0.346 0.611
O 0.336 0.279 0.299
O 0.680 0.715 0.700
Se 0.161 0.138 0.388
Se 0.845 0.860 0.607
Pb 0.693 0.063 0.303
Ba 0.294 0.951 0.705
O 0.674 0.709 0.234
O 0.320 0.638 0.126
O 0.875 0.329 0.056
O 0.117 0.041 0.266
O 0.324 0.946 0.960
O 0.671 0.388 0.382
Se 0.156 0.809 0.060
Se 0.844 0.527 0.286
Ba 0.709 0.713 0.963
Sr 0.306 0.618 0.371
Energy 2.19 meV per atom.

O10: a 7.185, b 8.728, c 8.820, α 93.4, β 107.0, γ 110.9
O 0.477 0.662 0.331
O 0.194 0.677 0.006
O 0.001 0.443 0.318
O 0.674 0.891 0.022
O 0.337 0.511 0.847
O 0.315 0.818 0.485
Se 0.248 0.667 0.831
Se 0.419 0.668 0.504
Sr 0.247 0.406 0.104
Sr 0.427 0.931 0.235
O 0.145 0.988 0.669
O 0.842 0.994 0.336
O 0.659 0.777 0.647
O 0.324 0.250 0.343
O 0.025 0.855 0.187
O 0.019 0.158 0.848
Se 0.913 0.999 0.167
Se 0.096 0.994 0.848
Pb 0.927 0.736 0.436
Ba 0.088 0.275 0.569
O 0.832 0.333 0.007
O 0.515 0.338 0.659
O 0.345 0.077 0.985
O 0.002 0.569 0.691
O 0.652 0.174 0.487
O 0.647 0.476 0.157
Se 0.571 0.336 0.484
Se 0.761 0.334 0.176
Ba 0.581 0.059 0.767
Ba 0.761 0.609 0.903
Energy 2.20 meV per atom.

O11: a 6.676, b 7.201, c 10.676, α 81.9, β 75.6, γ 79.2
O 0.337 0.280 0.765
O 0.681 0.049 0.560
O 0.101 0.254 0.533
O 0.871 0.054 0.817
O 0.682 0.721 0.712
O 0.336 0.588 0.604
Se 0.846 0.851 0.600
Se 0.166 0.471 0.722
Ba 0.293 0.941 0.696
Sr 0.702 0.375 0.636
O 0.330 0.947 0.430
O 0.668 0.726 0.244
O 0.094 0.962 0.188
O 0.894 0.731 0.467
O 0.676 0.401 0.394
O 0.329 0.271 0.289
Se 0.839 0.527 0.278
Se 0.157 0.144 0.395
Pb 0.308 0.622 0.368
Sr 0.697 0.059 0.305
O 0.315 0.630 0.115
O 0.673 0.384 0.891
O 0.126 0.603 0.849
O 0.866 0.407 0.146
O 0.673 0.079 0.063
O 0.318 0.935 0.948
Se 0.837 0.192 0.940
Se 0.148 0.820 0.066
Ba 0.287 0.289 0.034
Ba 0.704 0.722 0.971
Energy 2.23 meV per atom.

O12: a 6.679, b 7.196, c 10.694, α 81.9, β 75.4, γ 79.3
O 0.675 0.731 0.227
O 0.329 0.937 0.449
O 0.874 0.090 0.298
O 0.115 0.615 0.354
O 0.332 0.608 0.589
O 0.680 0.054 0.070
Se 0.162 0.808 0.558
Se 0.842 0.854 0.110
Pb 0.692 0.714 0.463
Ba 0.292 0.951 0.198
O 0.668 0.075 0.547
O 0.321 0.259 0.771
O 0.903 0.372 0.648
O 0.125 0.921 0.693
O 0.320 0.951 0.936
O 0.667 0.398 0.399
Se 0.153 0.143 0.891
Se 0.836 0.199 0.435
Ba 0.709 0.047 0.801
Sr 0.303 0.279 0.530
O 0.686 0.400 0.891
O 0.341 0.591 0.112
O 0.874 0.726 0.983
O 0.109 0.278 0.017
O 0.335 0.288 0.278
O 0.682 0.703 0.721
Se 0.168 0.477 0.229
Se 0.851 0.516 0.770
Sr 0.707 0.384 0.135
Ba 0.296 0.609 0.862
Energy 2.34 meV per atom.

O13: a 5.547, b 6.883, c 12.810, α 97.6, β 89.9, γ 90.0
O 0.512 0.284 0.961
O 0.486 0.728 0.057
O 0.754 0.285 0.188
O 0.250 0.682 0.808
O 0.014 0.730 0.058
O 0.988 0.284 0.961
Se 0.251 0.877 0.036
Se 0.750 0.134 0.977
Sr 0.249 0.421 0.121
Ba 0.751 0.588 0.880
O 0.515 0.599 0.275
O 0.489 0.050 0.375
O 0.751 0.638 0.520
O 0.254 0.044 0.145
O 0.010 0.047 0.375
O 0.985 0.602 0.275
Se 0.249 0.199 0.361
Se 0.751 0.452 0.298
Ba 0.250 0.741 0.450
Sr 0.748 0.910 0.215
O 0.516 0.946 0.616
O 0.491 0.384 0.708
O 0.750 0.985 0.859
O 0.244 0.346 0.479
O 0.011 0.384 0.708
O 0.985 0.948 0.616
Se 0.251 0.531 0.690
Se 0.751 0.796 0.634
Ba 0.251 0.082 0.792
Pb 0.755 0.244 0.546
Energy 2.40 meV per atom.

O14: a 5.543, b 6.897, c 12.797, α 97.5, β 89.9, γ 90.1
O 0.513 0.271 0.947
O 0.485 0.705 0.039
O 0.754 0.303 0.180
O 0.252 0.711 0.812
O 0.016 0.704 0.039
O 0.987 0.273 0.947
Se 0.250 0.859 0.023
Se 0.750 0.124 0.969
Pb 0.247 0.413 0.110
Sr 0.749 0.576 0.880
O 0.511 0.601 0.279
O 0.488 0.057 0.381
O 0.750 0.654 0.526
O 0.250 0.008 0.140
O 0.012 0.056 0.381
O 0.991 0.603 0.279
Se 0.250 0.204 0.362
Se 0.751 0.455 0.296
Ba 0.251 0.748 0.457
Ba 0.750 0.911 0.207
O 0.512 0.951 0.629
O 0.486 0.396 0.726
O 0.753 0.960 0.858
O 0.250 0.357 0.479
O 0.014 0.396 0.727
O 0.989 0.951 0.629
Se 0.250 0.543 0.703
Se 0.750 0.802 0.644
Sr 0.249 0.088 0.788
Ba 0.750 0.257 0.547
Energy 2.41 meV per atom.

O16: a 7.196, b 8.657, c 8.875, α 93.5, β 107.5, γ 110.5
O 0.839 0.012 0.332
O 0.174 0.995 0.672
O 0.159 0.400 0.527
O 0.828 0.603 0.474
O 0.312 0.835 0.502
O 0.664 0.166 0.480
Se 0.260 0.835 0.677
Se 0.738 0.166 0.315
Pb 0.238 0.097 0.400
Ba 0.742 0.894 0.598
O 0.497 0.339 0.676
O 0.815 0.310 0.988
O 0.835 0.731 0.855
O 0.505 0.923 0.818
O 0.001 0.167 0.843
O 0.362 0.510 0.839
Se 0.924 0.163 0.008
Se 0.408 0.497 0.663
Ba 0.923 0.441 0.732
Sr 0.414 0.233 0.931
O 0.185 0.692 0.009
O 0.491 0.658 0.316
O 0.506 0.064 0.161
O 0.161 0.268 0.157
O 0.636 0.490 0.160
O 0.015 0.844 0.166
Se 0.582 0.501 0.334
Se 0.079 0.840 0.995
Sr 0.588 0.772 0.066
Ba 0.069 0.557 0.264
Energy 2.52 meV per atom.

O19: a 5.544, b 6.657, c 13.400, α 101.5, β 90.0, γ 90.0
O 0.486 0.262 0.931
O 0.516 0.400 0.732
O 0.248 0.893 0.775
O 0.748 0.792 0.889
O 0.984 0.399 0.732
O 0.014 0.262 0.932
Se 0.750 0.536 0.696
Se 0.250 0.133 0.972
Sr 0.750 0.078 0.780
Pb 0.251 0.578 0.883
O 0.491 0.926 0.611
O 0.515 0.057 0.397
O 0.252 0.564 0.446
O 0.750 0.453 0.567
O 0.984 0.058 0.397
O 0.008 0.925 0.610
Se 0.750 0.190 0.360
Se 0.249 0.799 0.648
Sr 0.749 0.746 0.453
Ba 0.250 0.258 0.557
O 0.490 0.602 0.281
O 0.512 0.732 0.053
O 0.250 0.232 0.100
O 0.749 0.105 0.231
O 0.987 0.732 0.052
O 0.009 0.602 0.282
Se 0.749 0.865 0.017
Se 0.250 0.475 0.318
Ba 0.750 0.407 0.113
Ba 0.249 0.926 0.218
Energy 3.12 meV per atom.

O20: a 5.550, b 9.112, c 9.617, α 94.1, β 90.0, γ 90.1
O 0.514 0.819 0.509
O 0.486 0.845 0.820
O 0.754 0.522 0.603
O 0.246 0.151 0.742
O 0.015 0.845 0.820
O 0.987 0.819 0.509
Se 0.251 0.920 0.915
Se 0.750 0.747 0.414
Sr 0.250 0.648 0.652
Sr 0.751 0.016 0.680
O 0.509 0.490 0.832
O 0.485 0.509 0.165
O 0.748 0.178 0.918
O 0.251 0.814 0.055
O 0.016 0.509 0.165
O 0.992 0.490 0.834
Se 0.251 0.585 0.258
Se 0.751 0.416 0.741
Pb 0.251 0.320 0.979
Ba 0.750 0.695 0.013
O 0.513 0.160 0.157
O 0.489 0.169 0.508
O 0.750 0.854 0.275
O 0.251 0.489 0.404
O 0.012 0.169 0.506
O 0.988 0.161 0.156
Se 0.249 0.247 0.597
Se 0.750 0.085 0.065
Ba 0.250 0.975 0.315
Ba 0.750 0.354 0.349
Energy 3.15 meV per atom.

O24: a 4.571, b 8.687, c 12.933, α 99.0, β 98.5, γ 103.0
O 0.183 0.717 0.601
O 0.812 0.938 0.726
O 0.681 0.652 0.453
O 0.309 0.001 0.877
O 0.810 0.780 0.882
O 0.171 0.870 0.439
Se 0.923 0.971 0.861
Se 0.067 0.681 0.466
Pb 0.619 0.612 0.677
Ba 0.333 0.052 0.646
O 0.184 0.057 0.280
O 0.811 0.277 0.388
O 0.687 0.999 0.132
O 0.307 0.341 0.536
O 0.813 0.115 0.542
O 0.185 0.220 0.125
Se 0.919 0.308 0.522
Se 0.073 0.028 0.145
Sr 0.653 0.947 0.348
Sr 0.345 0.387 0.321
O 0.179 0.385 0.932
O 0.824 0.613 0.068
O 0.684 0.331 0.786
O 0.321 0.681 0.218
O 0.829 0.461 0.230
O 0.186 0.545 0.774
Se 0.934 0.650 0.204
Se 0.068 0.355 0.797
Ba 0.661 0.280 0.018
Ba 0.338 0.721 0.987
Energy 3.80 meV per atom.

## Every temperature

Canonical Monte Carlo (mchammer), cooling 16 boxes of 12×12×6 cells with 1728 shared sites, for about 70 kept sweeps at each temperature. Energies are from the lowest ordering in DFT, and ± is the standard error over the boxes. Vibrations are left out. The random limit has 3.29 meV per atom (± 0.14 over refits, in its height over the lowest ordering's fitted energy), and an entropy of 0.2023 k per atom, from which the rest is integrated. Its error grows on cooling, and can take it below zero
| T (K) | Energy (meV/atom) | Heat capacity (k per shared site) | Entropy (k/atom) | Free energy (meV/atom) |
| --- | --- | --- | --- | --- |
| 40000 | 3.28 ± 0.00 | 0.000 ± 0.000 | 0.2023 | −693.96 |
| 16000 | 3.27 ± 0.00 | 0.000 ± 0.000 | 0.2023 | −275.62 |
| 9000 | 3.26 ± 0.00 | 0.000 ± 0.000 | 0.2023 | −153.61 |
| 6000 | 3.24 ± 0.00 | 0.000 ± 0.000 | 0.2022 | −101.32 |
| 4000 | 3.22 ± 0.00 | 0.001 ± 0.000 | 0.2022 | −66.47 |
| 3000 | 3.20 ± 0.00 | 0.002 ± 0.000 | 0.2021 | −49.05 |
| 2400 | 3.17 ± 0.00 | 0.003 ± 0.000 | 0.2020 | −38.61 |
| 2000 | 3.15 ± 0.00 | 0.004 ± 0.000 | 0.2019 | −31.64 |
| 1700 | 3.12 ± 0.00 | 0.006 ± 0.000 | 0.2017 | −26.43 |
| 1450 | 3.09 ± 0.00 | 0.008 ± 0.000 | 0.2015 | −22.08 |
| 1200 | 3.05 ± 0.00 | 0.011 ± 0.000 | 0.2011 | −17.75 |
| 1050 | 3.01 ± 0.00 | 0.016 ± 0.001 | 0.2007 | −15.15 |
| 900 | 2.97 ± 0.00 | 0.024 ± 0.001 | 0.2002 | −12.56 |
| 780 | 2.91 ± 0.00 | 0.030 ± 0.002 | 0.1994 | −10.49 |
| 680 | 2.84 ± 0.00 | 0.042 ± 0.002 | 0.1984 | −8.78 |
| 600 | 2.78 ± 0.00 | 0.054 ± 0.003 | 0.1972 | −7.41 |
| 520 | 2.69 ± 0.00 | 0.078 ± 0.003 | 0.1953 | −6.06 |
| 450 | 2.58 ± 0.00 | 0.110 ± 0.004 | 0.1925 | −4.89 |
| 390 | 2.43 ± 0.00 | 0.158 ± 0.008 | 0.1886 | −3.91 |
| 340 | 2.27 ± 0.00 | 0.230 ± 0.009 | 0.1832 | −3.10 |
| 300 | 2.08 ± 0.00 | 0.327 ± 0.011 | 0.1764 | −2.48 |
| 287 | 2.00 ± 0.00 | 0.374 ± 0.015 | 0.1733 | −2.29 |
| 275 | 1.91 ± 0.00 | 0.440 ± 0.022 | 0.1696 | −2.11 |
| 260 | 1.78 ± 0.00 | 0.561 ± 0.024 | 0.1638 | −1.89 |
| 252 | 1.69 ± 0.00 | 0.662 ± 0.031 | 0.1600 | −1.78 |
| 241 | 1.54 ± 0.01 | 0.767 ± 0.036 | 0.1530 | −1.63 |
| 225 | 1.32 ± 0.01 | 0.802 ± 0.041 | 0.1419 | −1.43 |
| 218 | 1.20 ± 0.01 | 0.708 ± 0.032 | 0.1356 | −1.35 |
| 206 | 1.03 ± 0.02 | 0.613 ± 0.022 | 0.1263 | −1.21 |
| 195 | 0.89 ± 0.02 | 0.603 ± 0.047 | 0.1183 | −1.10 |
| 183 | 0.78 ± 0.02 | 0.508 ± 0.036 | 0.1112 | −0.98 |
| 170 | 0.67 ± 0.02 | 0.440 ± 0.025 | 0.1040 | −0.86 |
| 145 | 0.51 ± 0.03 | 0.267 ± 0.022 | 0.0925 | −0.64 |
| 125 | 0.41 ± 0.02 | 0.211 ± 0.015 | 0.0835 | −0.49 |
| 105 | 0.33 ± 0.02 | 0.183 ± 0.014 | 0.0754 | −0.35 |
| 90 | 0.27 ± 0.02 | 0.152 ± 0.014 | 0.0685 | −0.26 |
| 75 | 0.22 ± 0.02 | 0.172 ± 0.022 | 0.0613 | −0.18 |
| 62 | 0.17 ± 0.02 | 0.143 ± 0.016 | 0.0524 | −0.11 |
| 50 | 0.12 ± 0.02 | 0.124 ± 0.012 | 0.0422 | −0.06 |
| 40 | 0.09 ± 0.02 | 0.127 ± 0.025 | 0.0332 | −0.03 |

Order of Sr/Ba/Pb in those boxes. α is the Warren–Cowley parameter of a shell, with its number of neighbours: negative where unlike neighbours are commoner than by chance. The strongest wave's share of the occupations' variance, and the correlation beyond a quarter of the box along each axis (a root mean square), are near 0 without long-range order
| T (K) | α at 4.38 Å (2) | α at 4.46 Å (2) | α at 4.55 Å (2) | α at 4.70 Å (2) | α at 5.54 Å (2) | Strongest wave | Far along a | Far along b | Far along c |
| --- | --- | --- | --- | --- | --- | --- | --- | --- | --- |
| 40000 | 0.000 | −0.001 | −0.002 | 0.000 | −0.002 | 0.008 | 0.02 | 0.02 | 0.02 |
| 16000 | −0.002 | −0.002 | −0.001 | 0.004 | 0.000 | 0.008 | 0.02 | 0.02 | 0.02 |
| 9000 | 0.003 | −0.004 | −0.001 | 0.006 | −0.001 | 0.008 | 0.02 | 0.02 | 0.02 |
| 6000 | 0.000 | 0.001 | −0.006 | 0.010 | −0.002 | 0.008 | 0.02 | 0.02 | 0.02 |
| 4000 | 0.001 | 0.002 | −0.012 | 0.014 | −0.002 | 0.008 | 0.02 | 0.02 | 0.02 |
| 3000 | 0.006 | 0.001 | −0.013 | 0.017 | −0.002 | 0.008 | 0.02 | 0.02 | 0.02 |
| 2400 | 0.007 | 0.003 | −0.016 | 0.023 | −0.002 | 0.008 | 0.02 | 0.02 | 0.02 |
| 2000 | 0.005 | 0.005 | −0.021 | 0.028 | −0.003 | 0.008 | 0.02 | 0.02 | 0.02 |
| 1700 | 0.009 | 0.007 | −0.024 | 0.035 | −0.002 | 0.008 | 0.02 | 0.02 | 0.02 |
| 1450 | 0.010 | 0.007 | −0.029 | 0.038 | −0.002 | 0.008 | 0.02 | 0.02 | 0.02 |
| 1200 | 0.011 | 0.006 | −0.035 | 0.050 | −0.004 | 0.008 | 0.02 | 0.02 | 0.02 |
| 1050 | 0.013 | 0.008 | −0.044 | 0.056 | −0.001 | 0.008 | 0.02 | 0.02 | 0.02 |
| 900 | 0.016 | 0.009 | −0.051 | 0.067 | −0.001 | 0.008 | 0.02 | 0.02 | 0.02 |
| 780 | 0.020 | 0.009 | −0.061 | 0.080 | 0.001 | 0.009 | 0.02 | 0.02 | 0.02 |
| 680 | 0.024 | 0.005 | −0.070 | 0.090 | 0.004 | 0.009 | 0.02 | 0.02 | 0.02 |
| 600 | 0.030 | 0.010 | −0.079 | 0.105 | 0.005 | 0.009 | 0.02 | 0.02 | 0.02 |
| 520 | 0.034 | 0.007 | −0.099 | 0.124 | 0.012 | 0.010 | 0.02 | 0.02 | 0.02 |
| 450 | 0.042 | 0.004 | −0.119 | 0.145 | 0.020 | 0.011 | 0.02 | 0.02 | 0.02 |
| 390 | 0.056 | −0.003 | −0.140 | 0.174 | 0.034 | 0.012 | 0.02 | 0.02 | 0.02 |
| 340 | 0.070 | −0.015 | −0.172 | 0.206 | 0.051 | 0.016 | 0.02 | 0.02 | 0.03 |
| 300 | 0.095 | −0.035 | −0.206 | 0.240 | 0.074 | 0.021 | 0.03 | 0.03 | 0.04 |
| 287 | 0.108 | −0.046 | −0.221 | 0.254 | 0.084 | 0.025 | 0.03 | 0.03 | 0.05 |
| 275 | 0.122 | −0.062 | −0.239 | 0.270 | 0.096 | 0.032 | 0.04 | 0.03 | 0.06 |
| 260 | 0.149 | −0.089 | −0.265 | 0.293 | 0.115 | 0.046 | 0.05 | 0.04 | 0.09 |
| 252 | 0.168 | −0.110 | −0.282 | 0.308 | 0.126 | 0.063 | 0.07 | 0.05 | 0.11 |
| 241 | 0.202 | −0.151 | −0.313 | 0.333 | 0.146 | 0.099 | 0.11 | 0.07 | 0.16 |
| 225 | 0.257 | −0.214 | −0.360 | 0.368 | 0.178 | 0.167 | 0.19 | 0.12 | 0.23 |
| 218 | 0.286 | −0.251 | −0.387 | 0.386 | 0.191 | 0.225 | 0.24 | 0.16 | 0.27 |
| 206 | 0.332 | −0.306 | −0.425 | 0.421 | 0.233 | 0.267 | 0.31 | 0.18 | 0.33 |
| 195 | 0.370 | −0.348 | −0.454 | 0.447 | 0.262 | 0.293 | 0.36 | 0.18 | 0.38 |
| 183 | 0.397 | −0.379 | −0.478 | 0.467 | 0.277 | 0.341 | 0.40 | 0.22 | 0.41 |
| 170 | 0.421 | −0.406 | −0.502 | 0.486 | 0.290 | 0.360 | 0.43 | 0.23 | 0.45 |
| 145 | 0.455 | −0.441 | −0.534 | 0.510 | 0.302 | 0.378 | 0.48 | 0.23 | 0.50 |
| 125 | 0.475 | −0.462 | −0.557 | 0.528 | 0.306 | 0.389 | 0.52 | 0.23 | 0.53 |
| 105 | 0.489 | −0.474 | −0.573 | 0.538 | 0.306 | 0.399 | 0.55 | 0.24 | 0.56 |
| 90 | 0.499 | −0.476 | −0.586 | 0.546 | 0.306 | 0.415 | 0.57 | 0.25 | 0.59 |
| 75 | 0.508 | −0.477 | −0.595 | 0.553 | 0.305 | 0.420 | 0.59 | 0.25 | 0.62 |
| 62 | 0.520 | −0.473 | −0.607 | 0.560 | 0.305 | 0.429 | 0.62 | 0.25 | 0.67 |
| 50 | 0.530 | −0.467 | −0.618 | 0.566 | 0.307 | 0.438 | 0.66 | 0.26 | 0.72 |
| 40 | 0.545 | −0.461 | −0.623 | 0.573 | 0.312 | 0.443 | 0.69 | 0.26 | 0.77 |

The three sizes side by side, as 6×6×4 / 12×6×6 / 12×12×6 cells, with about 2263 / 210 / 70 kept sweeps at each temperature. A larger box whose energy stays above a smaller one's may have fallen out of equilibrium, and its entropy is then too high
| T (K) | Energy (meV/atom) | Heat capacity (k per shared site) | Strongest wave of Sr/Ba/Pb |
| --- | --- | --- | --- |
| 40000 | 3.28 / 3.28 / 3.28 | 0.00 / 0.00 / 0.00 | 0.04 / 0.01 / 0.01 |
| 16000 | 3.27 / 3.27 / 3.27 | 0.00 / 0.00 / 0.00 | 0.04 / 0.01 / 0.01 |
| 9000 | 3.26 / 3.26 / 3.26 | 0.00 / 0.00 / 0.00 | 0.04 / 0.01 / 0.01 |
| 6000 | 3.24 / 3.24 / 3.24 | 0.00 / 0.00 / 0.00 | 0.04 / 0.01 / 0.01 |
| 4000 | 3.22 / 3.22 / 3.22 | 0.00 / 0.00 / 0.00 | 0.04 / 0.01 / 0.01 |
| 3000 | 3.20 / 3.20 / 3.20 | 0.00 / 0.00 / 0.00 | 0.04 / 0.01 / 0.01 |
| 2400 | 3.17 / 3.17 / 3.17 | 0.00 / 0.00 / 0.00 | 0.04 / 0.01 / 0.01 |
| 2000 | 3.15 / 3.15 / 3.15 | 0.00 / 0.00 / 0.00 | 0.04 / 0.01 / 0.01 |
| 1700 | 3.12 / 3.12 / 3.12 | 0.01 / 0.01 / 0.01 | 0.04 / 0.01 / 0.01 |
| 1450 | 3.09 / 3.10 / 3.09 | 0.01 / 0.01 / 0.01 | 0.04 / 0.01 / 0.01 |
| 1200 | 3.06 / 3.05 / 3.05 | 0.01 / 0.01 / 0.01 | 0.04 / 0.01 / 0.01 |
| 1050 | 3.02 / 3.02 / 3.01 | 0.02 / 0.02 / 0.02 | 0.04 / 0.02 / 0.01 |
| 900 | 2.96 / 2.96 / 2.97 | 0.02 / 0.02 / 0.02 | 0.04 / 0.02 / 0.01 |
| 780 | 2.91 / 2.91 / 2.91 | 0.03 / 0.03 / 0.03 | 0.04 / 0.02 / 0.01 |
| 680 | 2.85 / 2.85 / 2.84 | 0.04 / 0.05 / 0.04 | 0.04 / 0.02 / 0.01 |
| 600 | 2.78 / 2.78 / 2.78 | 0.06 / 0.06 / 0.05 | 0.04 / 0.02 / 0.01 |
| 520 | 2.68 / 2.69 / 2.69 | 0.08 / 0.08 / 0.08 | 0.04 / 0.02 / 0.01 |
| 450 | 2.57 / 2.57 / 2.58 | 0.12 / 0.11 / 0.11 | 0.05 / 0.02 / 0.01 |
| 390 | 2.43 / 2.43 / 2.43 | 0.17 / 0.17 / 0.16 | 0.05 / 0.02 / 0.01 |
| 340 | 2.25 / 2.27 / 2.27 | 0.24 / 0.22 / 0.23 | 0.06 / 0.03 / 0.02 |
| 300 | 2.05 / 2.08 / 2.08 | 0.38 / 0.33 / 0.33 | 0.08 / 0.04 / 0.02 |
| 287 | 1.96 / 1.99 / 2.00 | 0.44 / 0.39 / 0.37 | 0.09 / 0.04 / 0.03 |
| 275 | 1.85 / 1.90 / 1.91 | 0.52 / 0.48 / 0.44 | 0.11 / 0.05 / 0.03 |
| 260 | 1.70 / 1.77 / 1.78 | 0.66 / 0.58 / 0.56 | 0.14 / 0.07 / 0.05 |
| 252 | 1.61 / 1.68 / 1.69 | 0.69 / 0.71 / 0.66 | 0.16 / 0.09 / 0.06 |
| 241 | 1.47 / 1.54 / 1.54 | 0.74 / 0.75 / 0.77 | 0.20 / 0.13 / 0.10 |
| 225 | 1.27 / 1.32 / 1.32 | 0.66 / 0.70 / 0.80 | 0.25 / 0.20 / 0.17 |
| 218 | 1.18 / 1.23 / 1.20 | 0.69 / 0.74 / 0.71 | 0.29 / 0.24 / 0.22 |
| 206 | 1.03 / 1.06 / 1.03 | 0.81 / 0.85 / 0.61 | 0.33 / 0.30 / 0.27 |
| 195 | 0.92 / 0.96 / 0.89 | 0.69 / 0.54 / 0.60 | 0.37 / 0.34 / 0.29 |
| 183 | 0.77 / 0.84 / 0.78 | 0.61 / 0.63 / 0.51 | 0.42 / 0.37 / 0.34 |
| 170 | 0.65 / 0.72 / 0.67 | 0.41 / 0.40 / 0.44 | 0.45 / 0.42 / 0.36 |
| 145 | 0.49 / 0.56 / 0.51 | 0.29 / 0.31 / 0.27 | 0.49 / 0.46 / 0.38 |
| 125 | 0.39 / 0.46 / 0.41 | 0.23 / 0.25 / 0.21 | 0.52 / 0.49 / 0.39 |
| 105 | 0.32 / 0.38 / 0.33 | 0.19 / 0.22 / 0.18 | 0.53 / 0.51 / 0.40 |
| 90 | 0.27 / 0.32 / 0.27 | 0.20 / 0.20 / 0.15 | 0.54 / 0.52 / 0.42 |
| 75 | 0.22 / 0.27 / 0.22 | 0.24 / 0.21 / 0.17 | 0.56 / 0.54 / 0.42 |
| 62 | 0.16 / 0.20 / 0.17 | 0.25 / 0.21 / 0.14 | 0.56 / 0.56 / 0.43 |
| 50 | 0.11 / 0.15 / 0.12 | 0.21 / 0.25 / 0.12 | 0.57 / 0.59 / 0.44 |
| 40 | 0.07 / 0.10 / 0.09 | 0.22 / 0.19 / 0.13 | 0.57 / 0.61 / 0.44 |
